# Thermal conductivity of the lattice: K3Na7Li8Si6O3F36, polymorph S15

The nominal charges in K3Na7Li8Si6O3F36 are K +1, Na +1, Li +1, Si +4, O -2 and F -1.

Thermal conductivity of the lattice of polymorph S15, from three-phonon and isotope scattering in the learned potential (phono3py, relaxation times, with the terms between branches)
| T (K) | Mean over directions (W/(m K)) | Share from coherence between branches |
| --- | --- | --- |
| 100 | 0.423 | 81% |
| 200 | 0.632 | 92% |
| 300 | 0.778 | 95% |
| 600 | 1.01 | 97% |
| 900 | 1.13 | 98% |

At 300 K, in W/(m K)
| Mean | Error bar | Along a | Along b | Along c | Mean with 30 nm grains |
| --- | --- | --- | --- | --- | --- |
| 0.78 | ±0.18 | 0.809 | 0.762 | 0.779 | 0.778 |

Sources of the error bar of S15, added in quadrature
| Source | Arithmetic | Change (W/(m K)) |
| --- | --- | --- |
| Mesh, carried on to an endless one | (0.778 − 0.740)/(∛(48/27) − 1) | 0.180 |
| Range of the constants | 0.769 − 0.740 | 0.029 |

Diffusivity κ/C and effusivity √(κC) of S15, from the mean conductivity and the harmonic heat capacity
| T (K) | κ (W/(m K)) | C (MJ/(m³ K)) | Diffusivity (mm²/s) | Effusivity (W √s/(m² K)) |
| --- | --- | --- | --- | --- |
| 100 | 0.423 | 1.18 | 0.358 | 710 |
| 300 | 0.778 | 2.70 | 0.288 | 1450 |
| 600 | 1.01 | 3.26 | 0.310 | 1810 |

The modes of S15 at 300 K, with medians weighted by the heat carried as particles
| Median frequency (THz) | Speed (km/s) | Lifetime (ps) | Mean free path (nm) |
| --- | --- | --- | --- |
| 2.6 | 0.81 | 0.31 | 0.24 |

Anharmonicity of S15
| T (K) | Width ÷ frequency, capped at 100%, mean by heat capacity | Heat capacity in overdamped modes | Anharmonic share of the rms force |
| --- | --- | --- | --- |
| 100 | 7.9% | 0.7% | 21% |
| 300 | 14.4% | 0.8% | 31% |
| 600 | 25.1% | 1.2% | 48% |

Limits and warnings
The bar is the mean's alone, and covers the mesh and the range of the third-order constants, but those constants weren't tested against DFT for S15. It doesn't cover the harmonic supercell's size, four-phonon scattering, the shift of frequencies with temperature or defects, which may matter more.
In S15 the modes' widths at 300 K average 14% of their frequencies, counting none as over 100%, and modes wider than their frequency hold 0.8% of the heat capacity. The theory takes the widths to be small, so the value is far rougher than its bar.
With the force constants interpolated between the supercell's own wave vectors, S15 has imaginary modes down to 0.53i THz, which are left out of any sum that meets them. At q = (1/2, 0, 0) in the conventional cell's reciprocal axes, interpolation gives 0.53i THz, and a supercell that holds that wave vector gives 0.44i THz. So the structure may distort when cold, and values that hang on the lowest modes are unsure.
In S15 48% of the rms force at 600 K isn't harmonic, so its values at that temperature and above are rough.
For Na in S15 58% of the rms force isn't harmonic at 300 K, so that element's motion is rough from there.
No separate long-range electric term is added to the phonons, so the splitting of longitudinal from transverse optical modes is missing at Γ and rough near it.
The values are for a perfect crystal, and assume that the phase survives at each temperature.

Wall time and hardware
The test of anharmonicity, the third-order constants and phono3py's three runs, in the learned potential, for S15 (63 atoms in the cell): 1,736 s on one H100 and 20 CPU cores, both shared with up to five other calculations.




